# A comparison of methods: K16CaPb11Br32O4

The nominal charges in K16CaPb11Br32O4 are K +1, Ca +2, Pb +2, Br -1 and O -2.

VASP's OUTCAR for polymorph F1, relaxed in r2SCAN+D3(BJ)
  FREE ENERGIE OF THE ION-ELECTRON SYSTEM (eV)
  ---------------------------------------------------
  free  energy   TOTEN  =     -1322.25320900 eV
  energy  without entropy=    -1322.25320900  energy(sigma->0) =    -1322.25320900
 Edisp (eV)   -7.05730
  in kB      -0.25345    -0.27975    -0.29860     0.00584    -0.00194     0.02332
  external pressure =       -0.28 kB  Pullay stress =        0.00 kB
 VOLUME and BASIS-vectors are now :
 -----------------------------------------------------------------------------
  energy-cutoff  :      600.00
  volume of cell :     2065.96
      direct lattice vectors                 reciprocal lattice vectors
    11.742372487 -0.003411046  0.004321258     0.085162751  0.040665175  0.029149998
    -5.180049927 10.856695039 -0.011735700     0.000016731  0.092146526  0.027272531
    -3.258071576 -4.797388802 16.211081697    -0.000022689  0.000055868  0.061698171
  length of vectors
    11.742373777 12.029167974 17.217117631     0.098772835  0.096097729  0.061698201

VASP's OUTCAR for polymorph F1, relaxed in r2SCAN+D4
  FREE ENERGIE OF THE ION-ELECTRON SYSTEM (eV)
  ---------------------------------------------------
  free  energy   TOTEN  =     -1319.68226622 eV
  energy  without entropy=    -1319.68226622  energy(sigma->0) =    -1319.68226622
  Edisp (eV):   -4.40514
  in kB      -0.68333    -0.63559    -0.60180    -0.01115    -0.10041     0.05725
  external pressure =       -0.64 kB  Pullay stress =        0.00 kB
 VOLUME and BASIS-vectors are now :
 -----------------------------------------------------------------------------
  energy-cutoff  :      600.00
  volume of cell :     2096.45
      direct lattice vectors                 reciprocal lattice vectors
    11.806595272  0.001284980  0.001922734     0.084689290  0.040429709  0.029062123
    -5.204019992 10.910993528 -0.013885325    -0.000014406  0.091678413  0.027189655
    -3.281158592 -4.828324081 16.278464195    -0.000010015  0.000073425  0.061450616
  length of vectors
    11.806595498 12.088498528 17.293556941     0.098241764  0.095625357  0.061450661

VASP's OUTCAR for polymorph F1, relaxed in r2SCAN+rVV10
  FREE ENERGIE OF THE ION-ELECTRON SYSTEM (eV)
  ---------------------------------------------------
  free  energy   TOTEN  =     -1296.98289267 eV
  energy  without entropy=    -1296.98289267  energy(sigma->0) =    -1296.98289267
  in kB      -0.37193    -0.36416    -0.19042    -0.03733     0.02923    -0.01526
  external pressure =       -0.31 kB  Pullay stress =        0.00 kB
 VOLUME and BASIS-vectors are now :
 -----------------------------------------------------------------------------
  energy-cutoff  :      600.00
  volume of cell :     2055.08
      direct lattice vectors                 reciprocal lattice vectors
    11.716454094 -0.006848927  0.004511329     0.085362476  0.040559050  0.029316704
    -5.159142020 10.841213557  0.023461645     0.000043329  0.092201818  0.027446600
    -3.267264146 -4.812263139 16.171073367    -0.000023877 -0.000145085  0.061790815
  length of vectors
    11.716456964 12.006215399 17.185357295     0.098950785  0.096200275  0.061790990

VASP's OUTCAR for polymorph F2, relaxed in r2SCAN+D3(BJ)
  FREE ENERGIE OF THE ION-ELECTRON SYSTEM (eV)
  ---------------------------------------------------
  free  energy   TOTEN  =     -1321.42385539 eV
  energy  without entropy=    -1321.42385539  energy(sigma->0) =    -1321.42385539
 Edisp (eV)   -6.67986
  in kB      -0.36846    -0.32385    -0.33561     0.00123    -0.00685    -0.00043
  external pressure =       -0.34 kB  Pullay stress =        0.00 kB
 VOLUME and BASIS-vectors are now :
 -----------------------------------------------------------------------------
  energy-cutoff  :      600.00
  volume of cell :     2175.49
      direct lattice vectors                 reciprocal lattice vectors
     8.868100645 -0.002412332 -0.000199530     0.112764684  0.000884666  0.032222536
    -0.121714702 15.766270374 -0.006913527     0.000017890  0.063439013  0.028127508
    -4.392919342 -6.898927617 15.562692249     0.000001454  0.000028193  0.064269143
  length of vectors
     8.868100975 15.766741698 17.580965066     0.117281492  0.069394996  0.064269149

VASP's OUTCAR for polymorph F2, relaxed in r2SCAN+D4
  FREE ENERGIE OF THE ION-ELECTRON SYSTEM (eV)
  ---------------------------------------------------
  free  energy   TOTEN  =     -1319.03649582 eV
  energy  without entropy=    -1319.03649582  energy(sigma->0) =    -1319.03649582
  Edisp (eV):   -4.21251
  in kB      -0.83344    -0.87672    -0.88979    -0.02875    -0.01619     0.00003
  external pressure =       -0.87 kB  Pullay stress =        0.00 kB
 VOLUME and BASIS-vectors are now :
 -----------------------------------------------------------------------------
  energy-cutoff  :      600.00
  volume of cell :     2209.31
      direct lattice vectors                 reciprocal lattice vectors
     8.904064732 -0.002864549 -0.000352771     0.112309819  0.000905189  0.032046862
    -0.122994344 15.858614659 -0.016899379     0.000021406  0.063087226  0.028011610
    -4.410658452 -6.948942778 15.653649731     0.000002554  0.000068128  0.063913828
  length of vectors
     8.904065199 15.859100609 17.685543916     0.116796045  0.069026436  0.063913865

VASP's OUTCAR for polymorph F2, relaxed in r2SCAN+rVV10
  FREE ENERGIE OF THE ION-ELECTRON SYSTEM (eV)
  ---------------------------------------------------
  free  energy   TOTEN  =     -1296.08201910 eV
  energy  without entropy=    -1296.08201910  energy(sigma->0) =    -1296.08201910
  in kB      -0.35006    -0.28107    -0.24194     0.00190     0.00555    -0.00212
  external pressure =       -0.29 kB  Pullay stress =        0.00 kB
 VOLUME and BASIS-vectors are now :
 -----------------------------------------------------------------------------
  energy-cutoff  :      600.00
  volume of cell :     2165.72
      direct lattice vectors                 reciprocal lattice vectors
     8.855866575 -0.003260773  0.000352751     0.112918514  0.000820083  0.032257062
    -0.111473426 15.733495312 -0.009776230     0.000022290  0.063576279  0.028089368
    -4.391529820 -6.867686097 15.547513066    -0.000002548  0.000039958  0.064335899
  length of vectors
     8.855867182 15.733893245 17.554936885     0.117438415  0.069505082  0.064335911

VASP's OUTCAR for polymorph S232, relaxed in r2SCAN+D3(BJ)
  FREE ENERGIE OF THE ION-ELECTRON SYSTEM (eV)
  ---------------------------------------------------
  free  energy   TOTEN  =     -1321.45642739 eV
  energy  without entropy=    -1321.45642739  energy(sigma->0) =    -1321.45642739
 Edisp (eV)   -6.80038
  in kB      -0.26624    -0.23286    -0.26493    -0.00224     0.01159     0.01579
  external pressure =       -0.25 kB  Pullay stress =        0.00 kB
 VOLUME and BASIS-vectors are now :
 -----------------------------------------------------------------------------
  energy-cutoff  :      600.00
  volume of cell :     2145.69
      direct lattice vectors                 reciprocal lattice vectors
    12.259954910 -0.007418045 -0.004129797     0.081602835  0.041131671  0.034376033
    -5.635223822 11.176097843  0.004615591     0.000061858  0.089498411  0.022874863
    -4.582590653 -4.000697093 15.665208949     0.000021495 -0.000015526  0.063838050
  length of vectors
    12.259957849 12.516426480 16.804894696     0.097634772  0.092375477  0.063838055

VASP's OUTCAR for polymorph S232, relaxed in r2SCAN+D4
  FREE ENERGIE OF THE ION-ELECTRON SYSTEM (eV)
  ---------------------------------------------------
  free  energy   TOTEN  =     -1318.99783679 eV
  energy  without entropy=    -1318.99783679  energy(sigma->0) =    -1318.99783679
  Edisp (eV):   -4.26336
  in kB      -0.51865    -0.54696    -0.58241    -0.03937    -0.00555    -0.04231
  external pressure =       -0.55 kB  Pullay stress =        0.00 kB
 VOLUME and BASIS-vectors are now :
 -----------------------------------------------------------------------------
  energy-cutoff  :      600.00
  volume of cell :     2178.28
      direct lattice vectors                 reciprocal lattice vectors
    12.335815125 -0.017981483 -0.006600444     0.081142874  0.041008947  0.034253583
    -5.679674487 11.234229424  0.004705975     0.000142036  0.089075934  0.022788534
    -4.610634286 -4.017325996 15.731680558     0.000034002 -0.000009440  0.063573554
  length of vectors
    12.335829996 12.588353156 16.878466455     0.097155585  0.091944872  0.063573564

VASP's OUTCAR for polymorph S232, relaxed in r2SCAN+rVV10
  FREE ENERGIE OF THE ION-ELECTRON SYSTEM (eV)
  ---------------------------------------------------
  free  energy   TOTEN  =     -1296.14267255 eV
  energy  without entropy=    -1296.14267255  energy(sigma->0) =    -1296.14267255
  in kB      -0.20286    -0.18014    -0.17248     0.01068     0.00962     0.01922
  external pressure =       -0.19 kB  Pullay stress =        0.00 kB
 VOLUME and BASIS-vectors are now :
 -----------------------------------------------------------------------------
  energy-cutoff  :      600.00
  volume of cell :     2135.30
      direct lattice vectors                 reciprocal lattice vectors
    12.240299366  0.011182050 -0.000238817     0.081660348  0.041237037  0.034411115
    -5.629628864 11.146288698  0.002253248    -0.000081470  0.089670175  0.022944690
    -4.568432422 -4.006837987 15.642908172     0.000001258 -0.000012287  0.063923952
  length of vectors
    12.240304476 12.487292660 16.781713307     0.097739605  0.092559201  0.063923954

VASP's OUTCAR for polymorph F3, relaxed in r2SCAN+D3(BJ)
  FREE ENERGIE OF THE ION-ELECTRON SYSTEM (eV)
  ---------------------------------------------------
  free  energy   TOTEN  =     -1321.56509740 eV
  energy  without entropy=    -1321.56509740  energy(sigma->0) =    -1321.56509740
 Edisp (eV)   -6.93656
  in kB      -0.40642    -0.33636    -0.32994     0.01157    -0.00396     0.00213
  external pressure =       -0.36 kB  Pullay stress =        0.00 kB
 VOLUME and BASIS-vectors are now :
 -----------------------------------------------------------------------------
  energy-cutoff  :      600.00
  volume of cell :     2104.54
      direct lattice vectors                 reciprocal lattice vectors
     8.328729459  0.002090370  0.001559825     0.120076980 -0.025287598 -0.022966547
     3.355837860 15.934934959  0.000114995    -0.000014464  0.062758294 -0.006874815
     3.399227982  1.738010822 15.858671187    -0.000011810  0.000002032  0.063059294
  length of vectors
     8.328729868 16.284464987 16.311740689     0.124841524  0.063133721  0.063059295

VASP's OUTCAR for polymorph F3, relaxed in r2SCAN+D4
  FREE ENERGIE OF THE ION-ELECTRON SYSTEM (eV)
  ---------------------------------------------------
  free  energy   TOTEN  =     -1319.08512436 eV
  energy  without entropy=    -1319.08512436  energy(sigma->0) =    -1319.08512436
  Edisp (eV):   -4.37897
  in kB      -0.39528    -0.32805    -0.32435     0.00646    -0.01842    -0.01470
  external pressure =       -0.35 kB  Pullay stress =        0.00 kB
 VOLUME and BASIS-vectors are now :
 -----------------------------------------------------------------------------
  energy-cutoff  :      600.00
  volume of cell :     2134.07
      direct lattice vectors                 reciprocal lattice vectors
     8.355701822  0.009106723  0.004138855     0.119717628 -0.025257692 -0.022902622
     3.380106351 16.028440096 -0.007994305    -0.000064637  0.062399340 -0.006804668
     3.416597078  1.741653363 15.938644870    -0.000031120  0.000037856  0.062743125
  length of vectors
     8.355707810 16.380966845 16.393501528     0.124478077  0.062769302  0.062743144

VASP's OUTCAR for polymorph F3, relaxed in r2SCAN+rVV10
  FREE ENERGIE OF THE ION-ELECTRON SYSTEM (eV)
  ---------------------------------------------------
  free  energy   TOTEN  =     -1296.29015836 eV
  energy  without entropy=    -1296.29015836  energy(sigma->0) =    -1296.29015836
  in kB      -0.47701    -0.41028    -0.41995     0.00283     0.01982     0.01835
  external pressure =       -0.44 kB  Pullay stress =        0.00 kB
 VOLUME and BASIS-vectors are now :
 -----------------------------------------------------------------------------
  energy-cutoff  :      600.00
  volume of cell :     2096.50
      direct lattice vectors                 reciprocal lattice vectors
     8.320966434  0.000336961  0.000041367     0.120179487 -0.025311846 -0.022951166
     3.348073173 15.907892645 -0.012566609    -0.000002511  0.062856928 -0.006935114
     3.392508964  1.747463333 15.837036920    -0.000000316  0.000049943  0.063137682
  length of vectors
     8.320966441 16.256407976 16.290318707     0.124942206  0.063238352  0.063137702

VASP's OUTCAR for polymorph S242, relaxed in r2SCAN+D3(BJ)
  FREE ENERGIE OF THE ION-ELECTRON SYSTEM (eV)
  ---------------------------------------------------
  free  energy   TOTEN  =     -1321.52255142 eV
  energy  without entropy=    -1321.52255142  energy(sigma->0) =    -1321.52255142
 Edisp (eV)   -6.83292
  in kB      -0.27736    -0.27055    -0.28819    -0.00833     0.00866    -0.00017
  external pressure =       -0.28 kB  Pullay stress =        0.00 kB
 VOLUME and BASIS-vectors are now :
 -----------------------------------------------------------------------------
  energy-cutoff  :      600.00
  volume of cell :     2133.11
      direct lattice vectors                 reciprocal lattice vectors
    12.216183667 -0.006248763  0.008610694     0.081865966  0.043781070  0.021356718
    -5.788419958 10.828016008 -0.008780738     0.000023636  0.092392837  0.033516470
    -1.078970279 -5.851867890 16.132253270    -0.000043684  0.000026921  0.061994465
  length of vectors
    12.216188300 12.278103005 17.194712275     0.095262416  0.098284233  0.061994486

VASP's OUTCAR for polymorph S242, relaxed in r2SCAN+D4
  FREE ENERGIE OF THE ION-ELECTRON SYSTEM (eV)
  ---------------------------------------------------
  free  energy   TOTEN  =     -1319.06638926 eV
  energy  without entropy=    -1319.06638926  energy(sigma->0) =    -1319.06638926
  Edisp (eV):   -4.29690
  in kB      -0.46110    -0.31713    -0.40812    -0.02052    -0.06721     0.03475
  external pressure =       -0.40 kB  Pullay stress =        0.00 kB
 VOLUME and BASIS-vectors are now :
 -----------------------------------------------------------------------------
  energy-cutoff  :      600.00
  volume of cell :     2164.81
      direct lattice vectors                 reciprocal lattice vectors
    12.299409555 -0.003436166  0.014957108     0.081291102  0.043570323  0.021204467
    -5.825326456 10.870951780 -0.004889453    -0.000014828  0.091995310  0.033327951
    -1.079380564 -5.865738239 16.190746208    -0.000075102 -0.000012469  0.061754152
  length of vectors
    12.299419129 12.333371187 17.254338882     0.094637444  0.097846255  0.061754199

VASP's OUTCAR for polymorph S242, relaxed in r2SCAN+rVV10
  FREE ENERGIE OF THE ION-ELECTRON SYSTEM (eV)
  ---------------------------------------------------
  free  energy   TOTEN  =     -1296.21379682 eV
  energy  without entropy=    -1296.21379682  energy(sigma->0) =    -1296.21379682
  in kB      -0.27555    -0.11405    -0.14906    -0.00753    -0.00193    -0.04353
  external pressure =       -0.18 kB  Pullay stress =        0.00 kB
 VOLUME and BASIS-vectors are now :
 -----------------------------------------------------------------------------
  energy-cutoff  :      600.00
  volume of cell :     2122.10
      direct lattice vectors                 reciprocal lattice vectors
    12.195748389 -0.008399649 -0.012008638     0.082046933  0.043783862  0.021316398
    -5.765778884 10.804800460 -0.000535708     0.000096732  0.092604733  0.033465185
    -1.079648030 -5.822303933 16.114578105     0.000061145  0.000035706  0.062072609
  length of vectors
    12.195757194 12.246955516 17.168124256     0.095410244  0.098466058  0.062072650

VASP's OUTCAR for polymorph S274, relaxed in r2SCAN+D3(BJ)
  FREE ENERGIE OF THE ION-ELECTRON SYSTEM (eV)
  ---------------------------------------------------
  free  energy   TOTEN  =     -1321.44037646 eV
  energy  without entropy=    -1321.44037646  energy(sigma->0) =    -1321.44037646
 Edisp (eV)   -6.85565
  in kB      -0.28267    -0.26503    -0.24576    -0.01613     0.02345     0.02461
  external pressure =       -0.26 kB  Pullay stress =        0.00 kB
 VOLUME and BASIS-vectors are now :
 -----------------------------------------------------------------------------
  energy-cutoff  :      600.00
  volume of cell :     2125.68
      direct lattice vectors                 reciprocal lattice vectors
    12.278955262 -0.001679307 -0.005196412     0.081462066  0.040293638  0.038756530
    -5.544802787 11.207561918  0.002519346     0.000022492  0.089231135  0.024311657
    -5.268888863 -4.208008998 15.449540099     0.000027396 -0.000000998  0.064735917
  length of vectors
    12.278956476 12.504170842 16.856951648     0.098801387  0.092483796  0.064735923

VASP's OUTCAR for polymorph S274, relaxed in r2SCAN+D4
  FREE ENERGIE OF THE ION-ELECTRON SYSTEM (eV)
  ---------------------------------------------------
  free  energy   TOTEN  =     -1318.97576208 eV
  energy  without entropy=    -1318.97576208  energy(sigma->0) =    -1318.97576208
  Edisp (eV):   -4.29275
  in kB      -1.14493    -1.15465    -1.11179    -0.00449     0.00880     0.03178
  external pressure =       -1.14 kB  Pullay stress =        0.00 kB
 VOLUME and BASIS-vectors are now :
 -----------------------------------------------------------------------------
  energy-cutoff  :      600.00
  volume of cell :     2167.57
      direct lattice vectors                 reciprocal lattice vectors
    12.348024237  0.008260830  0.001538046     0.080953080  0.039976311  0.038469760
    -5.566908250 11.280978071 -0.008149855    -0.000062309  0.088631533  0.024202479
    -5.293433174 -4.252034846 15.557684526    -0.000008036  0.000042477  0.064285792
  length of vectors
    12.348027096 12.579785376 16.974739554     0.098139844  0.091876616  0.064285807

VASP's OUTCAR for polymorph S274, relaxed in r2SCAN+rVV10
  FREE ENERGIE OF THE ION-ELECTRON SYSTEM (eV)
  ---------------------------------------------------
  free  energy   TOTEN  =     -1296.14356475 eV
  energy  without entropy=    -1296.14356475  energy(sigma->0) =    -1296.14356475
  in kB      -0.33563    -0.45666    -0.41453    -0.02608    -0.00655    -0.03981
  external pressure =       -0.40 kB  Pullay stress =        0.00 kB
 VOLUME and BASIS-vectors are now :
 -----------------------------------------------------------------------------
  energy-cutoff  :      600.00
  volume of cell :     2117.85
      direct lattice vectors                 reciprocal lattice vectors
    12.264423452 -0.005490221 -0.011535317     0.081591110  0.040244555  0.038747820
    -5.531686671 11.199916694  0.015505214     0.000062951  0.089283641  0.024435804
    -5.244089759 -4.217285725 15.422645604     0.000060963 -0.000059661  0.064844133
  length of vectors
    12.264430105 12.491514392 16.826882472     0.098884412  0.092567171  0.064844189

VASP's OUTCAR for KBr, relaxed in r2SCAN+D3(BJ)
  FREE ENERGIE OF THE ION-ELECTRON SYSTEM (eV)
  ---------------------------------------------------
  free  energy   TOTEN  =       -25.90588959 eV
  energy  without entropy=      -25.90588959  energy(sigma->0) =      -25.90588959
 Edisp (eV)   -0.20372
  in kB      -0.07752    -0.07752    -0.07752     0.00000     0.00000     0.00000
  external pressure =       -0.08 kB  Pullay stress =        0.00 kB
 VOLUME and BASIS-vectors are now :
 -----------------------------------------------------------------------------
  energy-cutoff  :      600.00
  volume of cell :       69.97
      direct lattice vectors                 reciprocal lattice vectors
     0.000000000  3.270583010  3.270583010    -0.152877942  0.152877942  0.152877942
     3.270583010 -0.000000000  3.270583010     0.152877942 -0.152877942  0.152877942
     3.270583010  3.270583010 -0.000000000     0.152877942  0.152877942 -0.152877942
  length of vectors
     4.625302849  4.625302849  4.625302849     0.264792363  0.264792363  0.264792363

VASP's OUTCAR for KBr, relaxed in r2SCAN+D4
  FREE ENERGIE OF THE ION-ELECTRON SYSTEM (eV)
  ---------------------------------------------------
  free  energy   TOTEN  =       -25.79847428 eV
  energy  without entropy=      -25.79847428  energy(sigma->0) =      -25.79847428
  Edisp (eV):   -0.09396
  in kB      -0.08450    -0.08450    -0.08450     0.00000    -0.00000     0.00000
  external pressure =       -0.08 kB  Pullay stress =        0.00 kB
 VOLUME and BASIS-vectors are now :
 -----------------------------------------------------------------------------
  energy-cutoff  :      600.00
  volume of cell :       71.04
      direct lattice vectors                 reciprocal lattice vectors
     0.000000000  3.287236003  3.287236003    -0.152103469  0.152103469  0.152103469
     3.287236003 -0.000000000  3.287236003     0.152103469 -0.152103469  0.152103469
     3.287236003  3.287236003 -0.000000000     0.152103469  0.152103469 -0.152103469
  length of vectors
     4.648853739  4.648853739  4.648853739     0.263450937  0.263450937  0.263450937

VASP's OUTCAR for KBr, relaxed in r2SCAN+rVV10
  FREE ENERGIE OF THE ION-ELECTRON SYSTEM (eV)
  ---------------------------------------------------
  free  energy   TOTEN  =       -25.19265546 eV
  energy  without entropy=      -25.19265546  energy(sigma->0) =      -25.19265546
  in kB      -0.12463    -0.12463    -0.12463     0.00000     0.00000     0.00000
  external pressure =       -0.12 kB  Pullay stress =        0.00 kB
 VOLUME and BASIS-vectors are now :
 -----------------------------------------------------------------------------
  energy-cutoff  :      600.00
  volume of cell :       69.91
      direct lattice vectors                 reciprocal lattice vectors
     0.000000000  3.269678977  3.269678977    -0.152920211  0.152920211  0.152920211
     3.269678977 -0.000000000  3.269678977     0.152920211 -0.152920211  0.152920211
     3.269678977  3.269678977 -0.000000000     0.152920211  0.152920211 -0.152920211
  length of vectors
     4.624024354  4.624024354  4.624024354     0.264865575  0.264865575  0.264865575

VASP's OUTCAR for KPb2Br5, relaxed in r2SCAN+D3(BJ)
  FREE ENERGIE OF THE ION-ELECTRON SYSTEM (eV)
  ---------------------------------------------------
  free  energy   TOTEN  =      -793.71545122 eV
  energy  without entropy=     -793.71545122  energy(sigma->0) =     -793.71545122
 Edisp (eV)   -4.09624
  in kB      -0.14489    -0.24794     0.21073     0.00000     0.00000     0.01074
  external pressure =       -0.06 kB  Pullay stress =        0.00 kB
 VOLUME and BASIS-vectors are now :
 -----------------------------------------------------------------------------
  energy-cutoff  :      600.00
  volume of cell :     1004.37
      direct lattice vectors                 reciprocal lattice vectors
     0.000000000 -8.357786568  0.000000000     0.000000000 -0.119648904  0.000000000
    -9.227476527 -0.000000000  0.001588672    -0.108371995 -0.000000000 -0.000024279
     0.002917606  0.000000000-13.023212110    -0.000013220 -0.000000000 -0.076785975
  length of vectors
     8.357786568  9.227476664 13.023212436     0.119648904  0.108371998  0.076785976

VASP's OUTCAR for KPb2Br5, relaxed in r2SCAN+D4
  FREE ENERGIE OF THE ION-ELECTRON SYSTEM (eV)
  ---------------------------------------------------
  free  energy   TOTEN  =      -792.57627121 eV
  energy  without entropy=     -792.57627121  energy(sigma->0) =     -792.57627121
  Edisp (eV):   -2.92329
  in kB      -0.19442    -0.30035     0.15233     0.00000     0.00000     0.01762
  external pressure =       -0.11 kB  Pullay stress =        0.00 kB
 VOLUME and BASIS-vectors are now :
 -----------------------------------------------------------------------------
  energy-cutoff  :      600.00
  volume of cell :     1014.14
      direct lattice vectors                 reciprocal lattice vectors
     0.000000000 -8.395976144  0.000000000     0.000000000 -0.119104674 -0.000000000
    -9.249243045 -0.000000000 -0.000658955    -0.108116956  0.000000000  0.000002022
    -0.000244245  0.000000000-13.059276171     0.000005455  0.000000000 -0.076573922
  length of vectors
     8.395976144  9.249243068 13.059276173     0.119104674  0.108116956  0.076573923

VASP's OUTCAR for KPb2Br5, relaxed in r2SCAN+rVV10
  FREE ENERGIE OF THE ION-ELECTRON SYSTEM (eV)
  ---------------------------------------------------
  free  energy   TOTEN  =      -780.49565844 eV
  energy  without entropy=     -780.49565844  energy(sigma->0) =     -780.49565844
  in kB      -0.39276    -0.47241    -0.07244     0.00000     0.00000     0.00825
  external pressure =       -0.31 kB  Pullay stress =        0.00 kB
 VOLUME and BASIS-vectors are now :
 -----------------------------------------------------------------------------
  energy-cutoff  :      600.00
  volume of cell :     1000.44
      direct lattice vectors                 reciprocal lattice vectors
    -0.000000000 -8.337442775  0.000000000     0.000000000 -0.119940853  0.000000000
    -9.233389275 -0.000000000 -0.005121660    -0.108302563  0.000000000 -0.000054391
     0.006526661  0.000000000-12.995681493     0.000042683 -0.000000000 -0.076948617
  length of vectors
     8.337442775  9.233390695 12.995683132     0.119940853  0.108302576  0.076948629

VASP's OUTCAR for Pb9Br10O4, relaxed in r2SCAN+D3(BJ)
  FREE ENERGIE OF THE ION-ELECTRON SYSTEM (eV)
  ---------------------------------------------------
  free  energy   TOTEN  =     -1382.50608719 eV
  energy  without entropy=    -1382.50608719  energy(sigma->0) =    -1382.50608719
 Edisp (eV)   -5.74536
  in kB      -0.90240    -0.90240    -0.92927     0.00000     0.00000    -0.00000
  external pressure =       -0.91 kB  Pullay stress =        0.00 kB
 VOLUME and BASIS-vectors are now :
 -----------------------------------------------------------------------------
  energy-cutoff  :      600.00
  volume of cell :     1266.74
      direct lattice vectors                 reciprocal lattice vectors
     0.000000000  0.000000000  8.364043248     0.000000000  0.000000000  0.119559401
    12.306522335  0.000000000  0.000000000     0.081257724  0.000000000  0.000000000
     0.000000000 12.306522335  0.000000000     0.000000000  0.081257724  0.000000000
  length of vectors
     8.364043248 12.306522335 12.306522335     0.119559401  0.081257724  0.081257724

VASP's OUTCAR for Pb9Br10O4, relaxed in r2SCAN+D4
  FREE ENERGIE OF THE ION-ELECTRON SYSTEM (eV)
  ---------------------------------------------------
  free  energy   TOTEN  =     -1381.49822402 eV
  energy  without entropy=    -1381.49822402  energy(sigma->0) =    -1381.49822402
  Edisp (eV):   -4.69801
  in kB      -0.82180    -0.82180    -0.91186     0.00001     0.00000     0.00000
  external pressure =       -0.85 kB  Pullay stress =        0.00 kB
 VOLUME and BASIS-vectors are now :
 -----------------------------------------------------------------------------
  energy-cutoff  :      600.00
  volume of cell :     1278.33
      direct lattice vectors                 reciprocal lattice vectors
     0.000000000  0.000000000  8.389285928     0.000000000  0.000000000  0.119199656
    12.344073783  0.000000000  0.000000000     0.081010533  0.000000000  0.000000000
     0.000000000 12.344073783  0.000000000     0.000000000  0.081010533  0.000000000
  length of vectors
     8.389285928 12.344073783 12.344073783     0.119199656  0.081010533  0.081010533

VASP's OUTCAR for Pb9Br10O4, relaxed in r2SCAN+rVV10
  FREE ENERGIE OF THE ION-ELECTRON SYSTEM (eV)
  ---------------------------------------------------
  free  energy   TOTEN  =     -1362.29234253 eV
  energy  without entropy=    -1362.29234253  energy(sigma->0) =    -1362.29234253
  in kB      -0.62951    -0.62951    -0.89104     0.00000    -0.00000     0.00000
  external pressure =       -0.72 kB  Pullay stress =        0.00 kB
 VOLUME and BASIS-vectors are now :
 -----------------------------------------------------------------------------
  energy-cutoff  :      600.00
  volume of cell :     1257.33
      direct lattice vectors                 reciprocal lattice vectors
     0.000000000  0.000000000  8.331231433     0.000000000  0.000000000  0.120030275
    12.284863036  0.000000000  0.000000000     0.081400989  0.000000000  0.000000000
     0.000000000 12.284863036  0.000000000     0.000000000  0.081400989  0.000000000
  length of vectors
     8.331231433 12.284863036 12.284863036     0.120030275  0.081400989  0.081400989

VASP's OUTCAR for K2CaBr4, relaxed in r2SCAN+D3(BJ)
  FREE ENERGIE OF THE ION-ELECTRON SYSTEM (eV)
  ---------------------------------------------------
  free  energy   TOTEN  =      -195.48900324 eV
  energy  without entropy=     -195.48900324  energy(sigma->0) =     -195.48900324
 Edisp (eV)   -1.51214
  in kB      -0.01710    -0.19509    -0.40866     0.00000     0.00000     0.00000
  external pressure =       -0.21 kB  Pullay stress =        0.00 kB
 VOLUME and BASIS-vectors are now :
 -----------------------------------------------------------------------------
  energy-cutoff  :      600.00
  volume of cell :      471.00
      direct lattice vectors                 reciprocal lattice vectors
     0.000000000  0.000000000  4.440323477     0.000000000  0.000000000  0.225208818
     8.049210011  0.000000000  0.000000000     0.124235794  0.000000000  0.000000000
     0.000000000 13.178231301  0.000000000     0.000000000  0.075882717  0.000000000
  length of vectors
     4.440323477  8.049210011 13.178231301     0.225208818  0.124235794  0.075882717

VASP's OUTCAR for K2CaBr4, relaxed in r2SCAN+D4
  FREE ENERGIE OF THE ION-ELECTRON SYSTEM (eV)
  ---------------------------------------------------
  free  energy   TOTEN  =      -194.84401575 eV
  energy  without entropy=     -194.84401575  energy(sigma->0) =     -194.84401575
  Edisp (eV):   -0.85188
  in kB      -0.02270    -0.16859    -0.37658    -0.00000     0.00000     0.00000
  external pressure =       -0.19 kB  Pullay stress =        0.00 kB
 VOLUME and BASIS-vectors are now :
 -----------------------------------------------------------------------------
  energy-cutoff  :      600.00
  volume of cell :      477.08
      direct lattice vectors                 reciprocal lattice vectors
     0.000000000  0.000000000  4.456138478     0.000000000  0.000000000  0.224409543
     8.073879511  0.000000000  0.000000000     0.123856196  0.000000000  0.000000000
     0.000000000 13.260128599  0.000000000     0.000000000  0.075414050  0.000000000
  length of vectors
     4.456138478  8.073879511 13.260128599     0.224409543  0.123856196  0.075414050

VASP's OUTCAR for K2CaBr4, relaxed in r2SCAN+rVV10
  FREE ENERGIE OF THE ION-ELECTRON SYSTEM (eV)
  ---------------------------------------------------
  free  energy   TOTEN  =      -190.53191544 eV
  energy  without entropy=     -190.53191544  energy(sigma->0) =     -190.53191544
  in kB      -0.35194    -0.23154    -0.21216    -0.00000     0.00000     0.00000
  external pressure =       -0.27 kB  Pullay stress =        0.00 kB
 VOLUME and BASIS-vectors are now :
 -----------------------------------------------------------------------------
  energy-cutoff  :      600.00
  volume of cell :      470.44
      direct lattice vectors                 reciprocal lattice vectors
     0.000000000  0.000000000  4.441916751     0.000000000  0.000000000  0.225128037
     8.078770526  0.000000000  0.000000000     0.123781211  0.000000000  0.000000000
     0.000000000 13.109678501  0.000000000     0.000000000  0.076279521  0.000000000
  length of vectors
     4.441916751  8.078770526 13.109678501     0.225128037  0.123781211  0.076279521

VASP's OUTCAR for Pb3Br2O2, relaxed in r2SCAN+D3(BJ)
  FREE ENERGIE OF THE ION-ELECTRON SYSTEM (eV)
  ---------------------------------------------------
  free  energy   TOTEN  =      -865.14346893 eV
  energy  without entropy=     -865.14346893  energy(sigma->0) =     -865.14346893
 Edisp (eV)   -3.30068
  in kB      -0.98673    -1.03602    -0.97533     0.00000    -0.00000     0.00000
  external pressure =       -1.00 kB  Pullay stress =        0.00 kB
 VOLUME and BASIS-vectors are now :
 -----------------------------------------------------------------------------
  energy-cutoff  :      600.00
  volume of cell :      711.99
      direct lattice vectors                 reciprocal lattice vectors
     0.000000000  5.895478350  0.000000000     0.000000000  0.169621520  0.000000000
     0.000000000  0.000000000  9.842408106     0.000000000  0.000000000  0.101601152
    12.270221983  0.000000000  0.000000000     0.081498118  0.000000000  0.000000000
  length of vectors
     5.895478350  9.842408106 12.270221983     0.169621520  0.101601152  0.081498118

VASP's OUTCAR for Pb3Br2O2, relaxed in r2SCAN+D4
  FREE ENERGIE OF THE ION-ELECTRON SYSTEM (eV)
  ---------------------------------------------------
  free  energy   TOTEN  =      -864.59972579 eV
  energy  without entropy=     -864.59972579  energy(sigma->0) =     -864.59972579
  Edisp (eV):   -2.74402
  in kB       0.02968    -0.46934    -0.29792     0.00000    -0.00000     0.00000
  external pressure =       -0.25 kB  Pullay stress =        0.00 kB
 VOLUME and BASIS-vectors are now :
 -----------------------------------------------------------------------------
  energy-cutoff  :      600.00
  volume of cell :      715.53
      direct lattice vectors                 reciprocal lattice vectors
     0.000000000  5.903173088  0.000000000     0.000000000  0.169400420  0.000000000
     0.000000000  0.000000000  9.870637615     0.000000000  0.000000000  0.101310578
    12.279901831  0.000000000  0.000000000     0.081433876  0.000000000  0.000000000
  length of vectors
     5.903173088  9.870637615 12.279901831     0.169400420  0.101310578  0.081433876

VASP's OUTCAR for Pb3Br2O2, relaxed in r2SCAN+rVV10
  FREE ENERGIE OF THE ION-ELECTRON SYSTEM (eV)
  ---------------------------------------------------
  free  energy   TOTEN  =      -852.67349622 eV
  energy  without entropy=     -852.67349622  energy(sigma->0) =     -852.67349622
  in kB      -0.87127    -1.02571    -1.12078     0.00000     0.00000     0.00000
  external pressure =       -1.01 kB  Pullay stress =        0.00 kB
 VOLUME and BASIS-vectors are now :
 -----------------------------------------------------------------------------
  energy-cutoff  :      600.00
  volume of cell :      707.95
      direct lattice vectors                 reciprocal lattice vectors
     0.000000000  5.887547737  0.000000000     0.000000000  0.169850003  0.000000000
     0.000000000  0.000000000  9.820504055     0.000000000  0.000000000  0.101827767
    12.244327497  0.000000000  0.000000000     0.081670472  0.000000000  0.000000000
  length of vectors
     5.887547737  9.820504055 12.244327497     0.169850003  0.101827767  0.081670472

VASP's OUTCAR for KCaBr3, relaxed in r2SCAN+D3(BJ)
  FREE ENERGIE OF THE ION-ELECTRON SYSTEM (eV)
  ---------------------------------------------------
  free  energy   TOTEN  =      -287.25883079 eV
  energy  without entropy=     -287.25883079  energy(sigma->0) =     -287.25883079
 Edisp (eV)   -2.26569
  in kB      -0.29895    -0.23571    -0.23690     0.00000     0.00000    -0.00000
  external pressure =       -0.26 kB  Pullay stress =        0.00 kB
 VOLUME and BASIS-vectors are now :
 -----------------------------------------------------------------------------
  energy-cutoff  :      600.00
  volume of cell :      648.38
      direct lattice vectors                 reciprocal lattice vectors
     0.000000000  0.000000000  7.448894370     0.000000000  0.000000000  0.134248111
     7.996797024  0.000000000  0.000000000     0.125050067  0.000000000  0.000000000
     0.000000000 10.884833474  0.000000000     0.000000000  0.091870951  0.000000000
  length of vectors
     7.448894370  7.996797024 10.884833474     0.134248111  0.125050067  0.091870951

VASP's OUTCAR for KCaBr3, relaxed in r2SCAN+D4
  FREE ENERGIE OF THE ION-ELECTRON SYSTEM (eV)
  ---------------------------------------------------
  free  energy   TOTEN  =      -286.39292969 eV
  energy  without entropy=     -286.39292969  energy(sigma->0) =     -286.39292969
  Edisp (eV):   -1.37746
  in kB      -0.48420    -0.40414    -0.41948     0.00000     0.00000     0.00000
  external pressure =       -0.44 kB  Pullay stress =        0.00 kB
 VOLUME and BASIS-vectors are now :
 -----------------------------------------------------------------------------
  energy-cutoff  :      600.00
  volume of cell :      656.12
      direct lattice vectors                 reciprocal lattice vectors
     0.000000000  0.000000000  7.494708852     0.000000000  0.000000000  0.133427465
     8.012880325  0.000000000  0.000000000     0.124799068  0.000000000  0.000000000
     0.000000000 10.925482362  0.000000000     0.000000000  0.091529140  0.000000000
  length of vectors
     7.494708852  8.012880325 10.925482362     0.133427465  0.124799068  0.091529140

VASP's OUTCAR for KCaBr3, relaxed in r2SCAN+rVV10
  FREE ENERGIE OF THE ION-ELECTRON SYSTEM (eV)
  ---------------------------------------------------
  free  energy   TOTEN  =      -280.19383304 eV
  energy  without entropy=     -280.19383304  energy(sigma->0) =     -280.19383304
  in kB      -0.64414    -0.54338    -0.63987     0.00000     0.00000     0.00000
  external pressure =       -0.61 kB  Pullay stress =        0.00 kB
 VOLUME and BASIS-vectors are now :
 -----------------------------------------------------------------------------
  energy-cutoff  :      600.00
  volume of cell :      648.20
      direct lattice vectors                 reciprocal lattice vectors
     0.000000000  0.000000000  7.429231068     0.000000000  0.000000000  0.134603432
     8.007850091  0.000000000  0.000000000     0.124877463  0.000000000  0.000000000
     0.000000000 10.895486559  0.000000000     0.000000000  0.091781124  0.000000000
  length of vectors
     7.429231068  8.007850091 10.895486559     0.134603432  0.124877463  0.091781124

VASP's OUTCAR for KPbBr3, relaxed in r2SCAN+D3(BJ)
  FREE ENERGIE OF THE ION-ELECTRON SYSTEM (eV)
  ---------------------------------------------------
  free  energy   TOTEN  =      -224.27615137 eV
  energy  without entropy=     -224.27615137  energy(sigma->0) =     -224.27615137
 Edisp (eV)   -1.15193
  in kB      -0.22640    -0.07507    -0.06654     0.00000     0.00000     0.00000
  external pressure =       -0.12 kB  Pullay stress =        0.00 kB
 VOLUME and BASIS-vectors are now :
 -----------------------------------------------------------------------------
  energy-cutoff  :      600.00
  volume of cell :      340.95
      direct lattice vectors                 reciprocal lattice vectors
    -4.361332420  0.000000000  0.000000000    -0.229287728 -0.070468066 -0.000000000
    -2.180666210  7.095412568  0.000000000     0.000000000  0.140936132  0.000000000
     0.000000000  0.000000000-11.017725939     0.000000000  0.000000000 -0.090762831
  length of vectors
     4.361332420  7.422949861 11.017725939     0.239872071  0.140936132  0.090762831

VASP's OUTCAR for KPbBr3, relaxed in r2SCAN+D4
  FREE ENERGIE OF THE ION-ELECTRON SYSTEM (eV)
  ---------------------------------------------------
  free  energy   TOTEN  =      -223.89858704 eV
  energy  without entropy=     -223.89858704  energy(sigma->0) =     -223.89858704
  Edisp (eV):   -0.76514
  in kB      -0.35362    -0.22914    -0.19542     0.00000    -0.00000     0.00000
  external pressure =       -0.26 kB  Pullay stress =        0.00 kB
 VOLUME and BASIS-vectors are now :
 -----------------------------------------------------------------------------
  energy-cutoff  :      600.00
  volume of cell :      344.25
      direct lattice vectors                 reciprocal lattice vectors
    -4.373182535  0.000000000  0.000000000    -0.228666421 -0.070096878 -0.000000000
    -2.186591267  7.132985269  0.000000000     0.000000000  0.140193757  0.000000000
     0.000000000  0.000000000-11.035964793     0.000000000  0.000000000 -0.090612830
  length of vectors
     4.373182535  7.460607228 11.035964793     0.239169197  0.140193757  0.090612830

VASP's OUTCAR for KPbBr3, relaxed in r2SCAN+rVV10
  FREE ENERGIE OF THE ION-ELECTRON SYSTEM (eV)
  ---------------------------------------------------
  free  energy   TOTEN  =      -220.22173167 eV
  energy  without entropy=     -220.22173167  energy(sigma->0) =     -220.22173167
  in kB      -0.24593    -0.24241    -0.09818     0.00000    -0.00000     0.00000
  external pressure =       -0.20 kB  Pullay stress =        0.00 kB
 VOLUME and BASIS-vectors are now :
 -----------------------------------------------------------------------------
  energy-cutoff  :      600.00
  volume of cell :      339.51
      direct lattice vectors                 reciprocal lattice vectors
    -4.355088659 -0.000000000  0.000000000    -0.229616451 -0.070662594 -0.000000000
    -2.177544329  7.075879542  0.000000000     0.000000000  0.141325187  0.000000000
     0.000000000  0.000000000-11.017418495    -0.000000000  0.000000000 -0.090765364
  length of vectors
     4.355088659  7.403362114 11.017418495     0.240243453  0.141325187  0.090765364
